# Phonons of S1 in DFT: LiSn2Pd2Cl9

Calculated with VASP (r²SCAN+rVV10) and phonopy.

## The displacements

| Run | Atom | Displacement (Å) | Energy above the undisplaced cell (meV) | Restoring force over displacement (eV/Å²) | Electronic steps |
| --- | --- | --- | --- | --- | --- |
| 1 | Li 1 | 0.0158 0.0123 −0.0001 | 0.46 | 2.454 | 12 |
| 2 | Li 1 | 0.0022 −0.0100 0.0172 | 0.25 | 2.582 | 12 |
| 3 | Li 1 | 0.0022 −0.0123 −0.0156 | 0.48 | 1.615 | 12 |
| 4 | Cl 4 | 0.0158 0.0123 −0.0001 | 0.73 | 3.210 | 12 |
| 5 | Cl 4 | 0.0022 −0.0100 0.0172 | 0.97 | 5.050 | 12 |
| 6 | Cl 4 | 0.0022 −0.0123 −0.0156 | 0.46 | 2.418 | 12 |
| 7 | Cl 7 | 0.0158 0.0123 −0.0001 | 0.95 | 4.740 | 12 |
| 8 | Cl 7 | 0.0022 −0.0100 0.0172 | 1.09 | 5.347 | 14 |
| 9 | Cl 7 | 0.0022 −0.0123 −0.0156 | 1.55 | 7.853 | 12 |
| 10 | Cl 10 | 0.0158 0.0123 −0.0001 | 1.20 | 6.234 | 12 |
| 11 | Cl 10 | 0.0022 −0.0100 0.0172 | 1.33 | 6.475 | 12 |
| 12 | Cl 10 | 0.0022 −0.0123 −0.0156 | 0.93 | 4.358 | 12 |
| 13 | Cl 13 | 0.0158 0.0123 −0.0001 | 1.06 | 5.411 | 14 |
| 14 | Cl 13 | 0.0022 −0.0100 0.0172 | 1.02 | 4.891 | 14 |
| 15 | Cl 13 | 0.0022 −0.0123 −0.0156 | 1.52 | 7.735 | 12 |
| 16 | Cl 16 | 0.0158 0.0123 −0.0001 | 1.95 | 9.730 | 12 |
| 17 | Cl 16 | 0.0022 −0.0100 0.0172 | 1.19 | 5.510 | 12 |
| 18 | Cl 16 | 0.0022 −0.0123 −0.0156 | 0.75 | 4.193 | 15 |
| 19 | Cl 19 | 0.0158 0.0123 −0.0001 | 0.70 | 3.571 | 12 |
| 20 | Cl 19 | 0.0022 −0.0100 0.0172 | 0.22 | 1.325 | 12 |
| 21 | Cl 19 | 0.0022 −0.0123 −0.0156 | 0.66 | 3.379 | 14 |
| 22 | Cl 22 | 0.0158 0.0123 −0.0001 | 0.51 | 3.432 | 12 |
| 23 | Cl 22 | 0.0022 −0.0100 0.0172 | 0.76 | 4.090 | 13 |
| 24 | Cl 22 | 0.0022 −0.0123 −0.0156 | 0.94 | 3.905 | 14 |
| 25 | Cl 25 | 0.0158 0.0123 −0.0001 | 1.67 | 8.458 | 12 |
| 26 | Cl 25 | 0.0022 −0.0100 0.0172 | 0.98 | 5.122 | 12 |
| 27 | Cl 25 | 0.0022 −0.0123 −0.0156 | 0.75 | 3.776 | 15 |
| 28 | Cl 28 | 0.0158 0.0123 −0.0001 | 1.68 | 8.225 | 12 |
| 29 | Cl 28 | 0.0022 −0.0100 0.0172 | 0.52 | 2.474 | 14 |
| 30 | Cl 28 | 0.0022 −0.0123 −0.0156 | 0.53 | 2.533 | 15 |
| 31 | Pd 31 | 0.0158 0.0123 −0.0001 | 3.24 | 15.855 | 13 |
| 32 | Pd 31 | 0.0022 −0.0100 0.0172 | 2.05 | 8.878 | 12 |
| 33 | Pd 31 | 0.0022 −0.0123 −0.0156 | 2.45 | 12.722 | 15 |
| 34 | Pd 34 | 0.0158 0.0123 −0.0001 | 1.66 | 7.899 | 13 |
| 35 | Pd 34 | 0.0022 −0.0100 0.0172 | 2.89 | 14.493 | 13 |
| 36 | Pd 34 | 0.0022 −0.0123 −0.0156 | 1.91 | 9.324 | 14 |
| 37 | Sn 37 | 0.0158 0.0123 −0.0001 | 2.86 | 14.431 | 12 |
| 38 | Sn 37 | 0.0022 −0.0100 0.0172 | 2.80 | 14.411 | 12 |
| 39 | Sn 37 | 0.0022 −0.0123 −0.0156 | 3.53 | 17.397 | 13 |
| 40 | Sn 40 | 0.0158 0.0123 −0.0001 | 2.81 | 13.592 | 12 |
| 41 | Sn 40 | 0.0022 −0.0100 0.0172 | 2.68 | 13.754 | 12 |
| 42 | Sn 40 | 0.0022 −0.0123 −0.0156 | 2.98 | 15.079 | 12 |
| 43 | Li 1 | −0.0158 −0.0123 0.0001 | 0.51 | 2.661 | 12 |
| 44 | Li 1 | −0.0022 0.0100 −0.0172 | 0.42 | 0.692 | 13 |
| 45 | Li 1 | −0.0022 0.0123 0.0156 | 0.33 | 2.549 | 14 |
| 46 | Cl 4 | −0.0158 −0.0123 0.0001 | 0.56 | 3.093 | 14 |
| 47 | Cl 4 | −0.0022 0.0100 −0.0172 | 1.02 | 4.811 | 12 |
| 48 | Cl 4 | −0.0022 0.0123 0.0156 | 0.52 | 2.407 | 13 |
| 49 | Cl 7 | −0.0158 −0.0123 0.0001 | 0.97 | 4.830 | 13 |
| 50 | Cl 7 | −0.0022 0.0100 −0.0172 | 1.10 | 5.453 | 14 |
| 51 | Cl 7 | −0.0022 0.0123 0.0156 | 1.52 | 7.415 | 12 |
| 52 | Cl 10 | −0.0158 −0.0123 0.0001 | 1.23 | 5.961 | 12 |
| 53 | Cl 10 | −0.0022 0.0100 −0.0172 | 1.31 | 6.693 | 12 |
| 54 | Cl 10 | −0.0022 0.0123 0.0156 | 0.78 | 4.155 | 15 |
| 55 | Cl 13 | −0.0158 −0.0123 0.0001 | 1.09 | 5.244 | 12 |
| 56 | Cl 13 | −0.0022 0.0100 −0.0172 | 0.92 | 4.732 | 14 |
| 57 | Cl 13 | −0.0022 0.0123 0.0156 | 1.69 | 8.263 | 12 |
| 58 | Cl 16 | −0.0158 −0.0123 0.0001 | 1.78 | 8.938 | 12 |
| 59 | Cl 16 | −0.0022 0.0100 −0.0172 | 0.99 | 5.324 | 12 |
| 60 | Cl 16 | −0.0022 0.0123 0.0156 | 0.94 | 4.224 | 13 |
| 61 | Cl 19 | −0.0158 −0.0123 0.0001 | 0.74 | 3.570 | 13 |
| 62 | Cl 19 | −0.0022 0.0100 −0.0172 | 0.33 | 1.330 | 15 |
| 63 | Cl 19 | −0.0022 0.0123 0.0156 | 0.70 | 3.374 | 13 |
| 64 | Cl 22 | −0.0158 −0.0123 0.0001 | 0.90 | 3.552 | 12 |
| 65 | Cl 22 | −0.0022 0.0100 −0.0172 | 0.89 | 4.142 | 12 |
| 66 | Cl 22 | −0.0022 0.0123 0.0156 | 0.66 | 3.942 | 12 |
| 67 | Cl 25 | −0.0158 −0.0123 0.0001 | 1.87 | 9.189 | 12 |
| 68 | Cl 25 | −0.0022 0.0100 −0.0172 | 1.12 | 5.371 | 13 |
| 69 | Cl 25 | −0.0022 0.0123 0.0156 | 0.77 | 3.780 | 12 |
| 70 | Cl 28 | −0.0158 −0.0123 0.0001 | 1.72 | 8.734 | 12 |
| 71 | Cl 28 | −0.0022 0.0100 −0.0172 | 0.50 | 2.557 | 12 |
| 72 | Cl 28 | −0.0022 0.0123 0.0156 | 0.49 | 2.487 | 12 |
| 73 | Pd 31 | −0.0158 −0.0123 0.0001 | 3.11 | 15.895 | 12 |
| 74 | Pd 31 | −0.0022 0.0100 −0.0172 | 1.53 | 9.010 | 13 |
| 75 | Pd 31 | −0.0022 0.0123 0.0156 | 2.60 | 12.525 | 12 |
| 76 | Pd 34 | −0.0158 −0.0123 0.0001 | 1.49 | 7.821 | 13 |
| 77 | Pd 34 | −0.0022 0.0100 −0.0172 | 2.86 | 14.282 | 14 |
| 78 | Pd 34 | −0.0022 0.0123 0.0156 | 1.85 | 9.455 | 13 |
| 79 | Sn 37 | −0.0158 −0.0123 0.0001 | 2.84 | 14.082 | 12 |
| 80 | Sn 37 | −0.0022 0.0100 −0.0172 | 2.97 | 14.411 | 12 |
| 81 | Sn 37 | −0.0022 0.0123 0.0156 | 3.39 | 17.239 | 15 |
| 82 | Sn 40 | −0.0158 −0.0123 0.0001 | 2.65 | 13.685 | 12 |
| 83 | Sn 40 | −0.0022 0.0100 −0.0172 | 2.80 | 13.617 | 13 |
| 84 | Sn 40 | −0.0022 0.0123 0.0156 | 3.16 | 15.510 | 12 |

## The run that the report quotes

```
DAV:   7    -0.485624182238E+03    0.16355E-03   -0.88675E-04  7448   0.172E-01    0.129E-01
DAV:   8    -0.485624079432E+03    0.10281E-03   -0.25224E-04  7488   0.962E-02    0.418E-02
DAV:   9    -0.485624056323E+03    0.23109E-04   -0.33763E-05  6040   0.512E-02    0.242E-02
DAV:  10    -0.485624041694E+03    0.14629E-04   -0.86024E-06  4160   0.251E-02    0.136E-02
DAV:  11    -0.485624030564E+03    0.11130E-04   -0.35305E-06  3384   0.202E-02    0.360E-03
DAV:  12    -0.485624032601E+03   -0.20370E-05   -0.16317E-06  2944   0.170E-02    0.186E-03
DAV:  13    -0.485624032805E+03   -0.20332E-06   -0.13695E-06  2800   0.180E-02
   1 F= -.48562403E+03 E0= -.48562403E+03  d E =-.558175E-50
```

```
  FREE ENERGIE OF THE ION-ELECTRON SYSTEM (eV)
  ---------------------------------------------------
  free  energy   TOTEN  =      -485.62403280 eV

  energy  without entropy=     -485.62403280  energy(sigma->0) =     -485.62403280
 POSITION                                       TOTAL-FORCE (eV/Angst)
 -----------------------------------------------------------------------------------
      5.73567     -4.62040     -2.34489        -0.001197     -0.013338      0.014306
      2.52046     -3.68110      6.92259        -0.001308      0.002375      0.016901
      7.62814      1.71143     -2.35211        -0.010319      0.005927      0.019917
      9.83488     -5.24516     -1.68036        -0.000308      0.001480     -0.000822
      5.42848      1.06425     -1.64211         0.015697     -0.038990      0.003506
      3.53601     -5.26759     -1.63490        -0.000555      0.005123     -0.002742
      7.48979     -4.66140     -4.06161         0.003304      0.004459      0.007450
      4.27458     -3.72209      5.20588         0.003266     -0.000854     -0.002350
      1.19093     -4.68383     -4.01614         0.003755      0.000263      0.000745
      7.91267     -1.37066     -5.51961        -0.002253     -0.000407      0.001543
      4.69746     -0.43136      3.74788        -0.000525      0.004127     -0.002630
      2.80499     -6.76320      3.75509        -0.001264     -0.000439     -0.000231
      5.02572     -2.21921     -2.84647        -0.073345     -0.071765     -0.144187
      3.13325     -8.55105     -2.83925         0.000353     -0.000949     -0.006351
      8.10938     -1.25747      6.37555         0.001809      0.000261     -0.005692
      6.91017     -3.15185     -8.43865        -0.001874      0.001509     -0.006646
      3.69496     -2.21255      0.82883        -0.000217     -0.001950     -0.003821
      1.80249     -8.54439      0.83605        -0.002503      0.000026     -0.005187
      4.35257     -4.41868     -5.77659        -0.002532      0.001399      0.000587
      1.13736     -3.47938      3.49089         0.002511     -0.001788     -0.001631
      7.43623     -3.45695      3.44542         0.003003     -0.002454     -0.002052
      6.70595     -3.79897     -0.30363         0.016681     -0.009929     -0.010293
      4.81348    -10.13080     -0.29641         0.006029      0.003041      0.003610
      8.59842      2.53287     -0.31084         0.008236      0.003625      0.002582
      5.69286     -6.25270      1.83691         0.007261     -0.004245      0.001652
      2.60921     -7.21444     -7.38511         0.005725     -0.001791      0.001290
      7.58533      0.07914      1.82970         0.003309     -0.000979     -0.000825
      8.27939     -0.85570     -1.89083         0.064879      0.001024     -0.035899
      6.38692     -7.18754     -1.88361         0.001221      0.001838     -0.000149
      1.98053     -0.87814     -1.84536         0.003197      0.001899     -0.000580
      8.76841     -1.91801     -7.84437        -0.007936      0.005362     -0.013727
      5.55320     -0.97871      1.42311         0.019028     -0.008427     -0.150317
      3.66074     -7.31055      1.43033        -0.009043      0.005888     -0.012589
      6.70646      2.14646      1.25915        -0.007534     -0.004751      0.000032
      4.81399     -4.18538      1.26637        -0.014558      0.003791      0.006944
      2.92152    -10.51722      1.27358        -0.004821     -0.000022      0.000722
      6.12760     -1.22824     -1.02049        -0.033072      0.147151      0.330025
      4.23290     -7.54781     -0.99764         0.004737     -0.007157      0.009542
      8.01783      5.11587     -1.01207        -0.001582     -0.006949      0.008477
      6.46230     -5.38905     -6.07717         0.004472     -0.017846     -0.013287
      3.24710     -4.44975      3.19031        -0.000974     -0.001003     -0.003331
      8.35477      0.94279     -6.08439        -0.000754     -0.004534     -0.004493
 -----------------------------------------------------------------------------------
    total drift:                               -0.007627      0.004555      0.037639
```

## Frequencies at the wave vectors that the supercell holds, in THz

(0.333, −0.333, −0.333): 0.79 0.98 1.17 1.25 1.46 1.70 1.71 1.87 2.09 2.29 2.46 2.59 2.68 2.87 3.03 3.19 3.38 3.51 3.71 3.79 4.00 4.25 4.49 5.01 5.21 5.62 5.79 6.20 6.70 6.99 8.15 8.40 8.47 9.13 9.25 9.48 9.63 9.74 10.15 10.53 10.59 10.89

Further known sources of error: the PAW files or their frozen cores; the phonons' missing dipole–dipole term.
